# Adsorption in HSE06 for F1-1: CoRe6Au

Its self-consistent runs, the preliminary ones and those for corrections included. Energies and band edges depend on the cutoff and k-points, and different programs and functionals share no zero. A gap that is reported also takes in k-points off these meshes
| Program | Functional | Cutoff (eV) | Cell | Å³/atom | k-points | Energy (eV) | Band edges on its mesh (eV) | Pressure (GPa) | Largest force (eV/Å) |
| --- | --- | --- | --- | --- | --- | --- | --- | --- | --- |
| Our DFT code | r2scan+rvv10 | 500 | Re12Co2Au2 | 14.180 | 16 | −167117.49804 |  | −0.388 | 0.0600 |
| Our DFT code | r2scan+rvv10 | 500 | Re12Co2Au2 | 14.167 | 42 | −167117.54725 |  | 0.014 | 0.0066 |
| Our DFT code | r2scan+rvv10 | 500 | Re12Co2Au2 | 14.167 | 80 | −167117.54060 |  | 0.052 | 0.0415 |
| Our DFT code | r2scan+rvv10 | 500 | Re24Co4Au4 | 34.163 | 12 | −334214.53382 |  | −2.629 | 0.0089 |
| Our DFT code | r2scan+rvv10 | 500 | Re24Co4Au4C1O1 | 32.154 | 6 | −335034.62091 |  | −2.564 | 0.3966 |
| Our DFT code | r2scan+rvv10 | 500 | Re24Co4Au4C1O1 | 32.154 | 6 | −335034.37622 |  | −2.534 | 1.1835 |
| Our DFT code | r2scan+rvv10 | 500 | Re24Co4Au4C1O1 | 32.154 | 6 | −335033.95136 |  | −2.266 | 1.2714 |
| Our DFT code | r2scan+rvv10 | 500 | Re24Co4Au4C1O1 | 32.154 | 6 | −335034.38626 |  | −2.383 | 0.9415 |
| Our DFT code | r2scan+rvv10 | 500 | Re24Co4Au4C1O1 | 32.154 | 6 | −335034.19346 |  | −1.858 | 0.6778 |
| Our DFT code | r2scan+rvv10 | 500 | Re24Co4Au4C1O1 | 32.154 | 8 | −335034.60479 |  | −2.480 | 0.1234 |
| Our DFT code | r2scan+rvv10 | 500 | Re24Co4Au4C1O1 | 32.154 | 8 | −335034.42295 |  | −2.521 | 0.1811 |
| Our DFT code | r2scan+rvv10 | 500 | Re24Co4Au4C1O1 | 32.154 | 8 | −335034.38296 |  | −2.332 | 0.1083 |
| Our DFT code | r2scan+rvv10 | 500 | Re24Co4Au4C1O1 | 32.154 | 21 | −335034.61957 |  | −2.462 | 0.0940 |
| Our DFT code | r2scan+rvv10 | 500 | Re24Co4Au4 | 34.163 | 15 | −334214.56226 |  | −2.663 | 0.0310 |
| Our DFT code | r2scan+rvv10 | 500 | O1C1 | 975.000 | 1 | −817.71853 | −9.3263 −1.5214 | 0.000 | 0.0063 |
| Our DFT code | hse06+d4 | 420 | Re24Co4Au4 | 34.163 | 6 | −333957.55250 |  |  | 0.6868 |
| Our DFT code | hse06+d4 | 420 | Re24Co4Au4C1O1 | 32.154 | 6 | −334776.45557 |  |  | 0.9157 |
| Our DFT code | r2scan+rvv10 | 500 | Re24Co4Au4C1O1 | 32.154 | 6 | −335034.62774 |  |  | 0.1275 |
| Our DFT code | r2scan+rvv10 | 500 | Re24Co4Au4C1O1 | 32.154 | 21 | −335034.61957 |  |  | 0.0940 |
| Our DFT code | r2scan+rvv10 | 500 | Re24Co4Au4 | 34.163 | 6 | −334214.59449 |  |  | 0.1150 |
| Our DFT code | r2scan+rvv10 | 500 | Re24Co4Au4 | 34.163 | 15 | −334214.56226 |  |  | 0.0310 |
| Our DFT code | hse06+d4 | 420 | Re24Co4Au4C1O1 | 32.154 | 6 | −334776.20986 |  |  | 0.7565 |
| Our DFT code | r2scan+rvv10 | 500 | Re24Co4Au4C1O1 | 32.154 | 6 | −335034.49506 |  |  | 0.1665 |
| Our DFT code | r2scan+rvv10 | 500 | Re24Co4Au4C1O1 | 32.154 | 21 | −335034.44454 |  |  | 0.1621 |
| Our DFT code | hse06+d4 | 420 | Re24Co4Au4C1O1 | 32.154 | 6 | −334776.26216 |  |  | 0.8049 |
| Our DFT code | r2scan+rvv10 | 500 | Re24Co4Au4C1O1 | 32.154 | 6 | −335034.48903 |  |  | 0.1631 |
| Our DFT code | r2scan+rvv10 | 500 | Re24Co4Au4C1O1 | 32.154 | 21 | −335034.41479 |  |  | 0.1311 |
| Our DFT code | hse06+d4 | 420 | O1C1 | 975.000 | 1 | −816.33503 | −10.2183 −1.0439 |  | 0.5005 |
